# A search for the whole electrode reaction for S1: Tl2GaRhF6

Its self-consistent runs, the preliminary ones and those for corrections included. Energies and band edges depend on the cutoff and k-points, and different programs and functionals share no zero
| Program | Functional | Cutoff (eV) | Cell | Å³/atom | k-points | Energy (eV) | Pressure (GPa) | Largest force (eV/Å) |
| --- | --- | --- | --- | --- | --- | --- | --- | --- |
| VASP | r2scan+rvv10 (spin) | 500 | Ga2Tl2F8 | 14.431 | 13 | −181.47778 |  | 0.1075 |
| VASP | r2scan+rvv10 | 600 | Ga2Tl2F8 | 14.122 | 9 | −181.47131 | 0.074 | 0.0128 |
| VASP | r2scan+rvv10 | 600 | Ga2Tl2F8 | 14.122 | 36 | −181.47145 | 0.056 | 0.0125 |
| VASP | r2scan+rvv10 (spin) | 500 | Tl3F6Rh1 | 18.293 | 10 | −217.01146 |  | 0.0482 |
| VASP | r2scan+rvv10 | 600 | Tl3F6Rh1 | 17.683 | 10 | −217.02921 | 0.094 | 0.0094 |
| VASP | r2scan+rvv10 | 600 | Tl3F6Rh1 | 17.683 | 39 | −217.02848 | 0.121 | 0.0089 |
| VASP | r2scan+rvv10 (spin) | 500 | Li1F1 | 8.176 | 20 | −13.27824 |  | 0.0000 |
| VASP | r2scan+rvv10 | 600 | Li1F1 | 7.865 | 16 | −13.28396 | 0.098 | 0.0000 |
| VASP | r2scan+rvv10 | 600 | Li1F1 | 7.865 | 56 | −13.28395 | −0.220 | 0.0000 |
| VASP | r2scan+rvv10 (spin) | 500 | Li26Tl6 | 18.381 | 3 | −428.03733 |  | 0.1076 |
| VASP | r2scan+rvv10 | 600 | Li26Tl6 | 18.016 | 3 | −428.42109 | 0.024 | 0.0071 |
| VASP | r2scan+rvv10 | 600 | Li26Tl6 | 18.016 | 10 | −428.09430 | −0.121 | 0.0305 |
| VASP | r2scan+rvv10 (spin) | 500 | Li2Ga1Rh1 | 13.119 | 10 | −43.87488 |  | 0.0000 |
| VASP | r2scan+rvv10 | 600 | Li2Ga1Rh1 | 13.068 | 10 | −43.89399 | 0.007 | 0.0000 |
| VASP | r2scan+rvv10 | 600 | Li2Ga1Rh1 | 13.068 | 84 | −43.92996 | −0.343 | 0.0000 |
| VASP | r2scan+rvv10 (spin) | 500 | Li3Tl1 | 18.099 | 8 | −65.79491 |  | 0.0000 |
| VASP | r2scan+rvv10 (spin) | 600 | Li3Tl1 | 18.145 | 10 | −65.77781 | 0.000 | 0.0000 |
| VASP | r2scan+rvv10 (spin) | 600 | Li3Tl1 | 18.147 | 10 | −65.77781 | −0.007 | 0.0000 |
| VASP | r2scan+rvv10 | 600 | Li3Tl1 | 18.145 | 72 | −65.81104 | −0.149 | 0.0000 |
| VASP | r2scan+rvv10 (spin) | 500 | Li2Ga2Rh1 | 13.847 | 16 | −55.68422 |  | 0.0741 |
| VASP | r2scan+rvv10 | 600 | Li2Ga2Rh1 | 13.694 | 17 | −55.69474 | 0.142 | 0.0203 |
| VASP | r2scan+rvv10 | 600 | Li2Ga2Rh1 | 13.694 | 72 | −55.69350 | 0.114 | 0.1281 |
| VASP | r2scan+rvv10 (spin) | 500 | Rh6Ga5Li1 | 13.240 | 12 | −205.58944 |  | 0.0702 |
| VASP | r2scan+rvv10 | 600 | Rh6Ga5Li1 | 13.173 | 15 | −205.70889 | 0.105 | 0.0025 |
| VASP | r2scan+rvv10 (spin) | 500 | Rh6Ga5Li1 | 13.173 | 31 | −205.59290 |  | 0.0095 |
| VASP | r2scan+rvv10 | 500 | Rh6Ga5Li1 | 13.173 | 31 | −205.59291 |  | 0.0063 |
| VASP | r2scan+rvv10 | 600 | Rh6Ga5Li1 | 13.173 | 65 | −205.71825 | −0.049 | 0.0059 |
